# Thermal expansion and heat capacity: BaTi4Ge8, polymorph S8

BaTi4Ge8 is treated as an alloy, with no charges.

Thermal expansion and heat capacity of polymorph S8, from harmonic phonons in the learned potential
| At 300 K | Value | Error bar | The bar covers |
| --- | --- | --- | --- |
| Volume expansion, first order (10⁻⁶/K) | 39.2 | ±1.2 | supercell, mesh and strain; the two theories |
| Volume expansion, quasi-harmonic over volume (10⁻⁶/K) | 38.3 | ±0.9 | the two theories; the fit's range |
| Grüneisen parameter, αBV/Cv | 1.60 | ±0.05 | supercell, mesh and strain; the two theories |
| Cp (J/(K mol of atoms)) | 23.87 | ±0.04 | supercell, mesh and strain; the expansion's bar |
| Vibrational entropy (J/(K mol of atoms)) | 32.86 | ±0.01 | supercell, mesh and strain |
| Static bulk modulus (GPa) | 85.4 | ±0.1 | supercell, mesh and strain |
| Bulk modulus, quasi-harmonic over volume (GPa) | 81.4 | ±0.5 | the fit's range |
| Cp (J/(g K)) | 0.341 | ±0.001 | supercell, mesh and strain; the expansion's bar |
| Debye temperature of the hot limit, from the mean square frequency (K) | 347 | not calculated | nothing |

Linear expansion of S8 at 300 K, to first order (10⁻⁶/K)
| Run | Along a | Along b | Along c | Least principal value | Middle | Greatest |
| --- | --- | --- | --- | --- | --- | --- |
| Main | 8.1 | 13.4 | 18.6 | 5.6 | 13.4 | 20.3 |
| Repeated with other settings | 8.3 | 13.0 | 18.0 | 5.9 | 13.0 | 19.6 |

Against temperature
| T (K) | Volume expansion, first order (10⁻⁶/K) | Volume expansion, quasi-harmonic over volume (10⁻⁶/K) | Cp, first order (J/(g K)) | Bulk modulus, quasi-harmonic over volume (GPa) |
| --- | --- | --- | --- | --- |
| 100 | 26.2 | 24.7 | 0.219 | 84.1 |
| 200 | 36.5 | 35.1 | 0.313 | 82.8 |
| 300 | 39.2 | 38.3 | 0.341 | 81.4 |
| 400 | 40.3 | 39.9 | 0.353 | 80.0 |
| 600 | 41.1 | 41.7 | 0.366 | 77.1 |
| 900 | 41.5 | 43.6 | 0.378 | 73.0 |

Sources of the error bar on the first-order volume expansion of S8, added in quadrature
| Source | Arithmetic | Change (10⁻⁶/K) |
| --- | --- | --- |
| supercell, mesh and strain | 38.45 − 39.24 | −0.79 |
| the two theories | 38.32 − 39.24 | −0.92 |

Limits and warnings
No bar covers anharmonicity beyond the quasi-harmonic level or the functional's error.
Values above room temperature assume that the phase survives. The electrons' heat capacity is left out.

Wall time and hardware
The relaxation and the phonons at rest, under strain and at each volume, with their tests, in the learned potential, for S8 (52 atoms in the cell): 312 s on one H100 and 20 CPU cores, both shared with up to five other calculations.
